# Local structure and the atoms' vibrations: BaTi4Ge8, polymorph S8

BaTi4Ge8 is treated as an alloy, with no charges.

Local structure and the atoms' vibrations of polymorph S8: near contacts, from the learned potential's harmonic phonons
| Pair | Contacts in the primitive cell | Mean length (Å) | Static variance (Å²) | Thermal σ² at 20 K (Å²) | At 300 K | Range of lengths (Å) | Range of σ² at 300 K |
| --- | --- | --- | --- | --- | --- | --- | --- |
| Ti–Ge | 132 | 2.737 | 0.0141 | 0.0028 | 0.0072 | 2.511 to 3.145 | 0.0036 to 0.0312 |
| Ba–Ti from 3.56 Å | 1 | 3.556 | 0.0000 | 0.0041 | 0.0190 | 3.556 to 3.556 | 0.0190 to 0.0190 |
| Ba–Ti from 4.02 Å | 7 | 4.148 | 0.0077 | 0.0036 | 0.0155 | 4.021 to 4.241 | 0.0146 to 0.0190 |
| Ba–Ti from 4.50 Å | 1 | 4.503 | 0.0000 | 0.0044 | 0.0214 | 4.503 to 4.503 | 0.0214 to 0.0214 |
| Ge–Ge | 46 | 2.612 | 0.0135 | 0.0026 | 0.0075 | 2.507 to 2.953 | 0.0045 to 0.0241 |
| Ba–Ge from 3.25 Å | 38 | 3.445 | 0.0188 | 0.0031 | 0.0138 | 3.246 to 3.623 | 0.0104 to 0.0188 |
| Ba–Ge from 3.94 Å | 2 | 3.937 | 0.0000 | 0.0045 | 0.0277 | 3.937 to 3.937 | 0.0277 to 0.0277 |
| Ba–Ba | 8 | 3.783 | 0.0107 | 0.0027 | 0.0135 | 3.680 to 3.897 | 0.0121 to 0.0152 |

The atoms' vibrations in S8, where β is the reduced partition function ratio for a nominal isotope one unit heavier than the element's mean mass
| Element | Kinetic energy at 300 K (meV) | Mean force constant (N/m) | 1000 ln β per mass unit at 300 K | At 600 K |
| --- | --- | --- | --- | --- |
| Ti | 42.48 | 144 | 2.93 | 0.74 |
| Ge | 40.99 | 130 | 1.16 | 0.29 |
| Ba | 39.39 | 67 | 0.17 | 0.04 |

Limits and warnings
The motion is harmonic, so the peaks are symmetric. These values have no error bar of their own.
The Ti–Ge shell has no clear end, as the next distance after 3.145 Å is 3.266 Å.

Wall time and hardware
The phonons, the pair distributions and the neutron spectra together, in the learned potential, for S8 (52 atoms in the cell): 81 s on one H100 and 20 CPU cores, both shared with up to five other calculations.
